# Thermal expansion and heat capacity: Ta3Al5Te12N2, polymorph S3

The nominal charges in Ta3Al5Te12N2 are Ta +5, Al +3, Te -2 and N -3.

Thermal expansion and heat capacity of polymorph S3, from harmonic phonons in the learned potential
| At 300 K | Value | Error bar | The bar covers |
| --- | --- | --- | --- |
| Volume expansion, first order (10⁻⁶/K) | 35.0 | ±21.5 | supercell, mesh and strain |
| Grüneisen parameter, αBV/Cv | 0.40 | ±0.28 | supercell, mesh and strain |
| Cp (J/(K mol of atoms)) | 22.63 | ±0.09 | supercell, mesh and strain; the expansion's bar |
| Vibrational entropy (J/(K mol of atoms)) | 36.10 | ±0.01 | supercell, mesh and strain |
| Static bulk modulus (GPa) | 14.7 | ±3.6 | supercell, mesh and strain |
| Cp (J/(g K)) | 0.223 | ±0.001 | supercell, mesh and strain; the expansion's bar |
| Debye temperature of the hot limit, from the mean square frequency (K) | 496 | not calculated | nothing |

Linear expansion of S3 at 300 K, to first order (10⁻⁶/K)
| Run | Along a | Along b | Along c | Least principal value | Middle | Greatest |
| --- | --- | --- | --- | --- | --- | --- |
| Main | 6.5 | 33.4 | −4.0 | −25.4 | 13.1 | 47.3 |
| Repeated with other settings | −2.2 | −8.5 | 20.8 | −36.1 | 12.5 | 37.1 |

Against temperature
| T (K) | Volume expansion, first order (10⁻⁶/K) | Volume expansion, quasi-harmonic over volume (10⁻⁶/K) | Cp, first order (J/(g K)) | Bulk modulus, quasi-harmonic over volume (GPa) |
| --- | --- | --- | --- | --- |
| 100 | 29.4 | none | 0.153 | none |
| 200 | 33.6 | none | 0.203 | none |
| 300 | 35.0 | none | 0.223 | none |
| 400 | 35.6 | none | 0.232 | none |
| 600 | 36.1 | none | 0.241 | none |

Sources of the error bar on the first-order volume expansion of S3, added in quadrature
| Source | Arithmetic | Change (10⁻⁶/K) |
| --- | --- | --- |
| supercell, mesh and strain | 13.48 − 34.98 | −21.50 |

Limits and warnings
No bar covers anharmonicity beyond the quasi-harmonic level or the functional's error.
The two runs' linear values differ by over half of their range, so the anisotropy isn't resolved.
For S3 the route over volume gave too little to compare with, so the expansion's bar lacks the two theories' difference, which may be its largest part.
No separate long-range electric term is added to the phonons, so the splitting of longitudinal from transverse optical modes is missing at Γ and rough near it.
Values above room temperature assume that the phase survives.

Wall time and hardware
The relaxation and the phonons at rest, under strain and at each volume, with their tests, in the learned potential, for S3 (44 atoms in the cell): 63 s on one H100 and 20 CPU cores, both shared with up to five other calculations.
